# A search for the first reaction for F1-1: SrNb5Pt3

Its self-consistent runs, the preliminary ones and those for corrections included. Energies and band edges depend on the cutoff and k-points, and different programs and functionals share no zero
| Program | Functional | Cutoff (eV) | Cell | Å³/atom | k-points | Energy (eV) | Pressure (GPa) | Largest force (eV/Å) |
| --- | --- | --- | --- | --- | --- | --- | --- | --- |
| VASP | r2scan+rvv10 (spin) | 500 | Nb6Pt2 | 17.284 | 6 | −261.27326 |  | 0.0000 |
| VASP | r2scan+rvv10 | 600 | Nb6Pt2 | 17.170 | 8 | −261.38094 | 0.097 | 0.0000 |
| VASP | r2scan+rvv10 (spin) | 500 | Nb6Pt2 | 17.170 | 19 | −261.22755 |  | 0.0000 |
| VASP | r2scan+rvv10 | 500 | Nb6Pt2 | 17.170 | 19 | −261.22755 |  | 0.0000 |
| VASP | r2scan+rvv10 | 600 | Nb6Pt2 | 17.170 | 28 | −261.33000 | 0.019 | 0.0000 |
| VASP | r2scan+rvv10 (spin) | 500 | Nb1Pt1 | 16.239 | 24 | −78.33427 |  | 0.0000 |
| VASP | r2scan+rvv10 | 600 | Nb1Pt1 | 16.021 | 72 | −78.41189 | 0.165 | 0.0000 |
| VASP | r2scan+rvv10 (spin) | 500 | Nb1Pt1 | 16.021 | 126 | −78.39079 |  | 0.0000 |
| VASP | r2scan+rvv10 | 500 | Nb1Pt1 | 16.021 | 126 | −78.39079 |  | 0.0000 |
| VASP | r2scan+rvv10 | 600 | Nb1Pt1 | 16.021 | 312 | −78.41204 | 0.309 | 0.0000 |
| VASP | r2scan+rvv10 (spin) | 500 | Sr9Pt6 | 29.553 | 4 | −493.88425 |  | 0.1117 |
| VASP | r2scan+rvv10 | 600 | Sr9Pt6 | 29.251 | 6 | −494.07357 | −0.004 | 0.0095 |
| VASP | r2scan+rvv10 (spin) | 500 | Sr9Pt6 | 29.251 | 14 | −494.00170 |  | 0.0333 |
| VASP | r2scan+rvv10 | 500 | Sr9Pt6 | 29.251 | 14 | −494.00170 |  | 0.0327 |
| VASP | r2scan+rvv10 | 600 | Sr9Pt6 | 29.251 | 23 | −494.04444 | −0.077 | 0.0365 |
| VASP | r2scan+rvv10 (spin) | 500 | O8 | 12.975 | 12 | −45.84282 |  | 0.6843 |
| VASP | r2scan+rvv10 (spin) | 600 | O8 | 16.455 | 12 | −46.56322 | 0.073 | 0.0369 |
| VASP | r2scan+rvv10 (spin) | 600 | O8 | 16.382 | 9 | −46.56355 | 0.006 | 0.0039 |
| VASP | r2scan+rvv10 | 500 | O8 | 16.382 | 9 | −40.87446 |  | 0.2175 |
| VASP | r2scan+rvv10 (spin) | 500 | O8 | 16.382 | 9 | −46.54379 |  | 0.1064 |
| VASP | r2scan+rvv10 (spin) | 500 | O8 | 16.382 | 9 | −46.54180 |  | 0.0977 |
| VASP | r2scan+rvv10 (spin) | 500 | O16 | 16.382 | 9 | −93.07050 |  | 0.0945 |
| VASP | r2scan+rvv10 (spin) | 500 | O16 | 16.382 | 10 | −93.08611 |  | 0.0901 |
| VASP | r2scan+rvv10 (spin) | 600 | O8 | 16.382 | 26 | −46.56329 | −0.103 | 0.0045 |
| VASP | r2scan+rvv10 (spin) | 500 | O8 | 12.975 | 24 | −45.84319 |  | 0.6848 |
| VASP | r2scan+rvv10 (spin) | 500 | O8 | 12.975 | 24 | −46.15198 |  | 0.6853 |
| VASP | r2scan+rvv10 (spin) | 500 | O16 | 12.975 | 22 | −92.15458 |  | 0.7489 |
| VASP | r2scan+rvv10 (spin) | 500 | Ti12O22 | 11.303 | 9 | −418.85094 |  | 0.6319 |
| VASP | r2scan+rvv10 (spin) | 600 | Ti12O22 | 11.242 | 9 | −419.09892 | 0.030 | 0.0297 |
| VASP | r2scan+rvv10 | 500 | Ti12O22 | 11.242 | 14 | −418.87464 |  | 0.2488 |
| VASP | r2scan+rvv10 (spin) | 500 | Ti12O22 | 11.242 | 14 | −418.97996 |  | 0.0702 |
| VASP | r2scan+rvv10 (spin) | 500 | Ti12O22 | 11.242 | 14 | −418.98081 |  | 0.0982 |
| VASP | r2scan+rvv10 (spin) | 500 | Ti12O22 | 11.242 | 14 | −418.98082 |  | 0.0890 |
| VASP | r2scan+rvv10 (spin) | 500 | Ti12O22 | 11.242 | 14 | −418.98077 |  | 0.0833 |
| VASP | r2scan+rvv10 (spin) | 500 | Ti12O22 | 11.242 | 14 | −418.97996 |  | 0.0703 |
| VASP | r2scan+rvv10 (spin) | 500 | Ti12O22 | 11.242 | 14 | −418.97996 |  | 0.0708 |
| VASP | r2scan+rvv10 (spin) | 500 | Ti12O22 | 11.242 | 14 | −418.97996 |  | 0.0684 |
| VASP | r2scan+rvv10 (spin) | 600 | Ti12O22 | 11.242 | 48 | −419.09692 | 0.036 | 0.0789 |
| VASP | r2scan+rvv10 (spin) | 500 | Ti4O8 | 10.222 | 16 | −146.40333 |  | 0.0331 |
| VASP | r2scan+rvv10 | 600 | Ti4O8 | 10.145 | 12 | −146.45188 | 0.024 | 0.0081 |
| VASP | r2scan+rvv10 | 600 | Ti4O8 | 10.145 | 39 | −146.45347 | 0.033 | 0.0082 |
| VASP | r2scan+rvv10 (spin) | 500 | Ti8O16 | 10.725 | 8 | −292.72989 |  | 0.1148 |
| VASP | r2scan+rvv10 | 600 | Ti8O16 | 10.644 | 8 | −292.81670 | 0.090 | 0.0225 |
| VASP | r2scan+rvv10 | 600 | Ti8O16 | 10.644 | 24 | −292.81963 | 0.085 | 0.0212 |
| VASP | r2scan+rvv10 (spin) | 500 | Ti2O4 | 10.403 | 15 | −73.14892 |  | 0.0108 |
| VASP | r2scan+rvv10 | 600 | Ti2O4 | 10.331 | 12 | −73.17050 | 0.100 | 0.0048 |
| VASP | r2scan+rvv10 | 600 | Ti2O4 | 10.331 | 42 | −73.17343 | 0.074 | 0.0068 |
| VASP | r2scan+rvv10 (spin) | 500 | Sr1O1 | 17.213 | 10 | −31.40362 |  | 0.0000 |
| VASP | r2scan+rvv10 | 600 | Sr1O1 | 16.991 | 10 | −31.40399 | 0.029 | 0.0000 |
| VASP | r2scan+rvv10 | 600 | Sr1O1 | 16.991 | 29 | −31.40436 | 0.030 | 0.0000 |
| VASP | r2scan+rvv10 (spin) | 500 | Ti2Pt2 | 15.422 | 20 | −135.84628 |  | 0.0582 |
| VASP | r2scan+rvv10 (spin) | 600 | Ti2Pt2 | 15.288 | 35 | −135.93756 | 0.200 | 0.0183 |
| VASP | r2scan+rvv10 | 500 | Ti2Pt2 | 15.288 | 81 | −135.88080 |  | 0.0496 |
| VASP | r2scan+rvv10 (spin) | 500 | Ti2Pt2 | 15.288 | 81 | −135.88196 |  | 0.0477 |
| VASP | r2scan+rvv10 (spin) | 500 | Ti2Pt2 | 15.288 | 81 | −135.88197 |  | 0.0477 |
| VASP | r2scan+rvv10 (spin) | 500 | Ti2Pt2 | 15.288 | 81 | −135.87985 |  | 0.0387 |
| VASP | r2scan+rvv10 (spin) | 500 | Ti4Pt4 | 15.288 | 45 | −271.76925 |  | 0.0523 |
| VASP | r2scan+rvv10 (spin) | 500 | Ti2Pt2 | 15.288 | 88 | −135.88480 |  | 0.0500 |
| VASP | r2scan+rvv10 (spin) | 500 | Ti2Pt2 | 15.288 | 88 | −135.88480 |  | 0.0484 |
| VASP | r2scan+rvv10 (spin) | 600 | Ti2Pt2 | 15.288 | 312 | −135.92588 | 0.131 | 0.0463 |
| VASP | r2scan+rvv10 (spin) | 500 | Nb20Pt10 | 17.043 | 6 | −1045.01564 |  | 0.1925 |
| VASP | r2scan+rvv10 | 600 | Nb20Pt10 | 16.871 | 8 | −1045.37126 | −0.034 | 0.0047 |
| VASP | r2scan+rvv10 (spin) | 500 | Nb20Pt10 | 16.871 | 12 | −1044.99186 |  | 0.0403 |
| VASP | r2scan+rvv10 | 500 | Nb20Pt10 | 16.871 | 12 | −1044.99196 |  | 0.0407 |
| VASP | r2scan+rvv10 | 600 | Nb20Pt10 | 16.871 | 18 | −1045.25847 | 0.081 | 0.0257 |
| VASP | r2scan+rvv10 (spin) | 500 | Sr2Pt2 | 27.781 | 12 | −144.58186 |  | 0.0000 |
| VASP | r2scan+rvv10 | 600 | Sr2Pt2 | 27.091 | 15 | −144.62365 | 0.020 | 0.0000 |
| VASP | r2scan+rvv10 (spin) | 500 | Sr2Pt2 | 27.091 | 32 | −144.64030 |  | 0.0000 |
| VASP | r2scan+rvv10 | 500 | Sr2Pt2 | 27.091 | 32 | −144.64031 |  | 0.0000 |
| VASP | r2scan+rvv10 | 600 | Sr2Pt2 | 27.091 | 96 | −144.65032 | −0.234 | 0.0000 |
| VASP | r2scan+rvv10 | 600 | Sr2Pt2 | 27.122 | 96 | −144.66160 | 0.014 | 0.0000 |
| VASP | r2scan+rvv10 (spin) | 500 | Nb5Pt2Ti1 | 17.074 | 9 | −250.70563 |  | 0.0463 |
| VASP | r2scan+rvv10 | 600 | Nb5Pt2Ti1 | 16.924 | 12 | −250.87398 | 0.013 | 0.0038 |
| VASP | r2scan+rvv10 (spin) | 500 | Nb5Pt2Ti1 | 16.924 | 30 | −250.74504 |  | 0.0519 |
| VASP | r2scan+rvv10 | 500 | Nb5Pt2Ti1 | 16.924 | 30 | −250.74504 |  | 0.0530 |
| VASP | r2scan+rvv10 | 600 | Nb5Pt2Ti1 | 16.924 | 45 | −250.83896 | 0.131 | 0.0875 |
